# A comparison of methods: ErCrInO5

The nominal charges in ErCrInO5 are Er +3, Cr +6, In +1 and O -2.

VASP's OUTCAR for polymorph S976, relaxed in r2SCAN+D3(BJ)
  FREE ENERGIE OF THE ION-ELECTRON SYSTEM (eV)
  ---------------------------------------------------
  free  energy   TOTEN  =      -499.77786244 eV
  energy  without entropy=     -499.77786244  energy(sigma->0) =     -499.77786244
 Edisp (eV)   -3.44249
  in kB      -5.85304    -6.74129    -5.99608     0.00000     0.00000     0.00000
  external pressure =       -6.20 kB  Pullay stress =        0.00 kB
 VOLUME and BASIS-vectors are now :
 -----------------------------------------------------------------------------
  energy-cutoff  :      600.00
  volume of cell :      354.62
      direct lattice vectors                 reciprocal lattice vectors
     0.000000000  0.000000000 -5.217308601    -0.000000000 -0.000000000 -0.191669705
     0.000000000 -5.541847504  0.000000000    -0.000000000 -0.180445239 -0.000000000
   -12.264683952  0.000000000  0.000000000    -0.081534918 -0.000000000 -0.000000000
  length of vectors
     5.217308601  5.541847504 12.264683952     0.191669705  0.180445239  0.081534918

VASP's OUTCAR for polymorph S976, relaxed in r2SCAN+D4
  FREE ENERGIE OF THE ION-ELECTRON SYSTEM (eV)
  ---------------------------------------------------
  free  energy   TOTEN  =      -499.55355046 eV
  energy  without entropy=     -499.55355046  energy(sigma->0) =     -499.55355046
  Edisp (eV):   -3.21544
  in kB      -5.82091    -6.79990    -6.08197     0.00000     0.00000     0.00000
  external pressure =       -6.23 kB  Pullay stress =        0.00 kB
 VOLUME and BASIS-vectors are now :
 -----------------------------------------------------------------------------
  energy-cutoff  :      600.00
  volume of cell :      354.92
      direct lattice vectors                 reciprocal lattice vectors
     0.000000000  0.000000000 -5.218310988    -0.000000000 -0.000000000 -0.191632887
     0.000000000 -5.543206113  0.000000000    -0.000000000 -0.180401013 -0.000000000
   -12.269793401  0.000000000  0.000000000    -0.081500965 -0.000000000 -0.000000000
  length of vectors
     5.218310988  5.543206113 12.269793401     0.191632887  0.180401013  0.081500965

VASP's OUTCAR for polymorph S976, relaxed in r2SCAN+rVV10
  FREE ENERGIE OF THE ION-ELECTRON SYSTEM (eV)
  ---------------------------------------------------
  free  energy   TOTEN  =      -489.56411501 eV
  energy  without entropy=     -489.56411501  energy(sigma->0) =     -489.56411501
  in kB      -6.61427    -6.88635    -6.94222     0.00000     0.00000     0.00000
  external pressure =       -6.81 kB  Pullay stress =        0.00 kB
 VOLUME and BASIS-vectors are now :
 -----------------------------------------------------------------------------
  energy-cutoff  :      600.00
  volume of cell :      354.56
      direct lattice vectors                 reciprocal lattice vectors
     0.000000000  0.000000000 -5.220868954    -0.000000000 -0.000000000 -0.191538996
     0.000000000 -5.539995634  0.000000000    -0.000000000 -0.180505557 -0.000000000
   -12.258530058  0.000000000  0.000000000    -0.081575849 -0.000000000 -0.000000000
  length of vectors
     5.220868954  5.539995634 12.258530058     0.191538996  0.180505557  0.081575849

VASP's OUTCAR for ErCrO3, relaxed in r2SCAN+D3(BJ)
  FREE ENERGIE OF THE ION-ELECTRON SYSTEM (eV)
  ---------------------------------------------------
  free  energy   TOTEN  =      -342.45382791 eV
  energy  without entropy=     -342.45382791  energy(sigma->0) =     -342.45382791
 Edisp (eV)   -2.30584
  in kB      -8.70318    -8.66431    -8.75083     0.00000     0.00000     0.00000
  external pressure =       -8.71 kB  Pullay stress =        0.00 kB
 VOLUME and BASIS-vectors are now :
 -----------------------------------------------------------------------------
  energy-cutoff  :      600.00
  volume of cell :      213.15
      direct lattice vectors                 reciprocal lattice vectors
     0.000000000  0.000000000  5.176930823     0.000000000  0.000000000  0.193164644
     5.505377648  0.000000000  0.000000000     0.181640582  0.000000000  0.000000000
     0.000000000  7.478632471  0.000000000     0.000000000  0.133714286  0.000000000
  length of vectors
     5.176930823  5.505377648  7.478632471     0.193164644  0.181640582  0.133714286

VASP's OUTCAR for ErCrO3, relaxed in r2SCAN+D4
  FREE ENERGIE OF THE ION-ELECTRON SYSTEM (eV)
  ---------------------------------------------------
  free  energy   TOTEN  =      -342.00926972 eV
  energy  without entropy=     -342.00926972  energy(sigma->0) =     -342.00926972
  Edisp (eV):   -1.85805
  in kB      -8.73268    -8.65684    -8.92133     0.00000     0.00000     0.00000
  external pressure =       -8.77 kB  Pullay stress =        0.00 kB
 VOLUME and BASIS-vectors are now :
 -----------------------------------------------------------------------------
  energy-cutoff  :      600.00
  volume of cell :      213.50
      direct lattice vectors                 reciprocal lattice vectors
     0.000000000  0.000000000  5.181290728     0.000000000  0.000000000  0.193002102
     5.505995445  0.000000000  0.000000000     0.181620201  0.000000000  0.000000000
     0.000000000  7.483734497  0.000000000     0.000000000  0.133623126  0.000000000
  length of vectors
     5.181290728  5.505995445  7.483734497     0.193002102  0.181620201  0.133623126

VASP's OUTCAR for ErCrO3, relaxed in r2SCAN+rVV10
  FREE ENERGIE OF THE ION-ELECTRON SYSTEM (eV)
  ---------------------------------------------------
  free  energy   TOTEN  =      -336.03975826 eV
  energy  without entropy=     -336.03975826  energy(sigma->0) =     -336.03975826
  in kB      -8.25976    -8.11047    -8.55917     0.00000     0.00000    -0.00000
  external pressure =       -8.31 kB  Pullay stress =        0.00 kB
 VOLUME and BASIS-vectors are now :
 -----------------------------------------------------------------------------
  energy-cutoff  :      600.00
  volume of cell :      213.25
      direct lattice vectors                 reciprocal lattice vectors
     0.000000000  0.000000000  5.177717476     0.000000000  0.000000000  0.193135297
     5.507893599  0.000000000  0.000000000     0.181557610  0.000000000  0.000000000
     0.000000000  7.477737808  0.000000000     0.000000000  0.133730284  0.000000000
  length of vectors
     5.177717476  5.507893599  7.477737808     0.193135297  0.181557610  0.133730284

VASP's OUTCAR for ErCrO4, relaxed in r2SCAN+D3(BJ)
  FREE ENERGIE OF THE ION-ELECTRON SYSTEM (eV)
  ---------------------------------------------------
  free  energy   TOTEN  =      -184.91799666 eV
  energy  without entropy=     -184.89912630  energy(sigma->0) =     -184.90856148
 Edisp (eV)   -0.97872
  in kB      -6.56773    -6.27913    -6.63003    -0.00000    -0.00000     0.00000
  external pressure =       -6.49 kB  Pullay stress =        0.00 kB
 VOLUME and BASIS-vectors are now :
 -----------------------------------------------------------------------------
  energy-cutoff  :      600.00
  volume of cell :      152.51
      direct lattice vectors                 reciprocal lattice vectors
     3.091761046  4.923072481  0.000000000     0.161720131  0.101562592 -0.099801336
    -3.091761046  4.923072481  0.000000000    -0.161720131  0.101562592  0.099801336
     3.091761046  0.000000000  5.009952949     0.000000000 -0.000000000  0.199602673
  length of vectors
     5.813400814  5.813400814  5.887156777     0.215473125  0.215473125  0.199602673

VASP's OUTCAR for ErCrO4, relaxed in r2SCAN+D4
  FREE ENERGIE OF THE ION-ELECTRON SYSTEM (eV)
  ---------------------------------------------------
  free  energy   TOTEN  =      -184.91858580 eV
  energy  without entropy=     -184.89959173  energy(sigma->0) =     -184.90908876
  Edisp (eV):   -0.97964
  in kB      -6.53265    -6.12998    -6.59526    -0.00000    -0.00000     0.00000
  external pressure =       -6.42 kB  Pullay stress =        0.00 kB
 VOLUME and BASIS-vectors are now :
 -----------------------------------------------------------------------------
  energy-cutoff  :      600.00
  volume of cell :      152.47
      direct lattice vectors                 reciprocal lattice vectors
     3.091943180  4.922579957  0.000000000     0.161710604  0.101572753 -0.099826973
    -3.091943180  4.922579957  0.000000000    -0.161710604  0.101572753  0.099826973
     3.091943180  0.000000000  5.008666350     0.000000000 -0.000000000  0.199653946
  length of vectors
     5.813080600  5.813080600  5.886157595     0.215482640  0.215482640  0.199653946

VASP's OUTCAR for ErCrO4, relaxed in r2SCAN+rVV10
  FREE ENERGIE OF THE ION-ELECTRON SYSTEM (eV)
  ---------------------------------------------------
  free  energy   TOTEN  =      -181.20038804 eV
  energy  without entropy=     -181.18137914  energy(sigma->0) =     -181.19088359
  in kB      -6.26400    -6.22922    -6.36592     0.00000     0.00000     0.00000
  external pressure =       -6.29 kB  Pullay stress =        0.00 kB
 VOLUME and BASIS-vectors are now :
 -----------------------------------------------------------------------------
  energy-cutoff  :      600.00
  volume of cell :      152.26
      direct lattice vectors                 reciprocal lattice vectors
     3.092189613  4.916165668 -0.000000000     0.161697717  0.101705279 -0.099839256
    -3.092189613  4.916165668 -0.000000000    -0.161697717  0.101705279  0.099839256
     3.092189613 -0.000000000  5.008050157     0.000000000  0.000000000  0.199678511
  length of vectors
     5.807781115  5.807781115  5.885762735     0.215541161  0.215541161  0.199678511

VASP's OUTCAR for In2O3, relaxed in r2SCAN+D3(BJ)
  FREE ENERGIE OF THE ION-ELECTRON SYSTEM (eV)
  ---------------------------------------------------
  free  energy   TOTEN  =      -584.18039861 eV
  energy  without entropy=     -584.18039861  energy(sigma->0) =     -584.18039861
 Edisp (eV)   -4.15726
  in kB      -1.76791    -1.76791    -1.76791    -0.00000     0.00000     0.00000
  external pressure =       -1.77 kB  Pullay stress =        0.00 kB
 VOLUME and BASIS-vectors are now :
 -----------------------------------------------------------------------------
  energy-cutoff  :      600.00
  volume of cell :      520.07
      direct lattice vectors                 reciprocal lattice vectors
    -5.066024219  5.066024219  5.066024219    -0.000000000  0.098696725  0.098696725
     5.066024219 -5.066024219  5.066024219     0.098696725 -0.000000000  0.098696725
     5.066024219  5.066024219 -5.066024219     0.098696725  0.098696725  0.000000000
  length of vectors
     8.774611339  8.774611339  8.774611339     0.139578247  0.139578247  0.139578247

VASP's OUTCAR for In2O3, relaxed in r2SCAN+D4
  FREE ENERGIE OF THE ION-ELECTRON SYSTEM (eV)
  ---------------------------------------------------
  free  energy   TOTEN  =      -583.84868315 eV
  energy  without entropy=     -583.84868315  energy(sigma->0) =     -583.84868315
  Edisp (eV):   -3.81966
  in kB      -2.20918    -2.20918    -2.20918    -0.00000     0.00000     0.00000
  external pressure =       -2.21 kB  Pullay stress =        0.00 kB
 VOLUME and BASIS-vectors are now :
 -----------------------------------------------------------------------------
  energy-cutoff  :      600.00
  volume of cell :      520.77
      direct lattice vectors                 reciprocal lattice vectors
    -5.068306000  5.068306000  5.068306000    -0.000000000  0.098652291  0.098652291
     5.068306000 -5.068306000  5.068306000     0.098652291 -0.000000000  0.098652291
     5.068306000  5.068306000 -5.068306000     0.098652291  0.098652291  0.000000000
  length of vectors
     8.778563500  8.778563500  8.778563500     0.139515408  0.139515408  0.139515408

VASP's OUTCAR for In2O3, relaxed in r2SCAN+rVV10
  FREE ENERGIE OF THE ION-ELECTRON SYSTEM (eV)
  ---------------------------------------------------
  free  energy   TOTEN  =      -570.43101396 eV
  energy  without entropy=     -570.43101396  energy(sigma->0) =     -570.43101396
  in kB      -3.80833    -3.80833    -3.80833     0.00000     0.00000     0.00000
  external pressure =       -3.81 kB  Pullay stress =        0.00 kB
 VOLUME and BASIS-vectors are now :
 -----------------------------------------------------------------------------
  energy-cutoff  :      600.00
  volume of cell :      520.77
      direct lattice vectors                 reciprocal lattice vectors
    -5.068305523  5.068305523  5.068305523     0.000000000  0.098652301  0.098652301
     5.068305523 -5.068305523  5.068305523     0.098652301  0.000000000  0.098652301
     5.068305523  5.068305523 -5.068305523     0.098652301  0.098652301  0.000000000
  length of vectors
     8.778562674  8.778562674  8.778562674     0.139515421  0.139515421  0.139515421

VASP's OUTCAR for O2 gas, relaxed in r2SCAN+D3(BJ)
  FREE ENERGIE OF THE ION-ELECTRON SYSTEM (eV)
  ---------------------------------------------------
  free  energy   TOTEN  =       -12.04108563 eV
  energy  without entropy=      -12.04108563  energy(sigma->0) =      -12.04108563
 Edisp (eV)   -0.00177
  in kB      -0.04050    -0.03470    -0.06186    -0.00005    -0.00224     0.00121
  external pressure =       -0.05 kB  Pullay stress =        0.00 kB
 VOLUME and BASIS-vectors are now :
 -----------------------------------------------------------------------------
  energy-cutoff  :      600.00
  volume of cell :     1634.34
      direct lattice vectors                 reciprocal lattice vectors
    11.284980000 -0.000000000  0.000000000     0.088613360 -0.000000000 -0.000000000
     0.000000000 11.338940000  0.000000000     0.000000000  0.088191665 -0.000000000
     0.000000000  0.000000000 12.772320000    -0.000000000 -0.000000000  0.078294311
  length of vectors
    11.284980000 11.338940000 12.772320000     0.088613360  0.088191665  0.078294311

VASP's OUTCAR for O2 gas, relaxed in r2SCAN+D4
  FREE ENERGIE OF THE ION-ELECTRON SYSTEM (eV)
  ---------------------------------------------------
  free  energy   TOTEN  =       -12.04110728 eV
  energy  without entropy=      -12.04110728  energy(sigma->0) =      -12.04110728
  Edisp (eV):   -0.00178
  in kB      -0.03931    -0.03340    -0.06123    -0.00003    -0.00231     0.00130
  external pressure =       -0.04 kB  Pullay stress =        0.00 kB
 VOLUME and BASIS-vectors are now :
 -----------------------------------------------------------------------------
  energy-cutoff  :      600.00
  volume of cell :     1634.34
      direct lattice vectors                 reciprocal lattice vectors
    11.284980000 -0.000000000 -0.000000000     0.088613360 -0.000000000 -0.000000000
     0.000000000 11.338940000  0.000000000     0.000000000  0.088191665 -0.000000000
     0.000000000  0.000000000 12.772320000    -0.000000000 -0.000000000  0.078294311
  length of vectors
    11.284980000 11.338940000 12.772320000     0.088613360  0.088191665  0.078294311

VASP's OUTCAR for O2 gas, relaxed in r2SCAN+rVV10
  FREE ENERGIE OF THE ION-ELECTRON SYSTEM (eV)
  ---------------------------------------------------
  free  energy   TOTEN  =       -11.51831383 eV
  energy  without entropy=      -11.51831383  energy(sigma->0) =      -11.51831383
  in kB      -0.04052    -0.03480    -0.06120    -0.00007    -0.00222     0.00103
  external pressure =       -0.05 kB  Pullay stress =        0.00 kB
 VOLUME and BASIS-vectors are now :
 -----------------------------------------------------------------------------
  energy-cutoff  :      600.00
  volume of cell :     1634.34
      direct lattice vectors                 reciprocal lattice vectors
    11.284980000 -0.000000000 -0.000000000     0.088613360 -0.000000000 -0.000000000
     0.000000000 11.338940000  0.000000000     0.000000000  0.088191665 -0.000000000
     0.000000000  0.000000000 12.772320000     0.000000000 -0.000000000  0.078294311
  length of vectors
    11.284980000 11.338940000 12.772320000     0.088613360  0.088191665  0.078294311
